# More states and competing phases in DFT: NaCuAgAuO2

DFT here is VASP in r²SCAN+rVV10.

Na3AuO3, as DFT relaxed it:
P42/mnm; a 9.216, b 9.216, c 4.526, α 90.0, β 90.0, γ 90.0
Na 8i 0.120 0.623 0.000
Na 4f 0.358 0.642 0.500
Au 4f 0.619 0.619 0.000
O 4g 0.395 0.605 0.000
O 8i 0.834 0.617 0.000
Na has 4 or 5 O at 2.24–2.63 Å; Au has 4 O at 1.99–2.06 Å.

The relaxation of Na3AuO3 on the coarser k-mesh, printed by the script:
step   energy/eV  volume/Å³  force/(eV/Å)  pressure/GPa  cycles
   1  -340.65775    399.939         0.218        -1.368      13
   2  -340.72413    391.982        0.2239        -0.488      13
   3  -340.76456    383.344        0.0263         0.137      12
   4  -340.76643    384.395        0.0081         0.007      13

VASP's OSZICAR for Na3AuO3, on the final 5×3×3 k-mesh:
       N       E                     dE             d eps       ncg     rms          rms(c)
DAV:   1    -0.340868991540E+03   -0.34087E+03   -0.45361E+00  3776   0.149E+01    0.709E+00
DAV:   2    -0.340776269474E+03    0.92722E-01   -0.42215E-01  4784   0.648E+00    0.346E+00
DAV:   3    -0.340768946366E+03    0.73231E-02   -0.59357E-02  4736   0.228E+00    0.201E+00
DAV:   4    -0.340766695041E+03    0.22513E-02   -0.10853E-02  4792   0.815E-01    0.305E-01
DAV:   5    -0.340765641162E+03    0.10539E-02   -0.28999E-03  4472   0.673E-01    0.203E-01
DAV:   6    -0.340765890774E+03   -0.24961E-03   -0.89246E-04  4704   0.209E-01    0.359E-02
DAV:   7    -0.340765820388E+03    0.70386E-04   -0.84657E-05  4176   0.812E-02    0.240E-02
DAV:   8    -0.340765754066E+03    0.66322E-04   -0.97680E-06  2000   0.393E-02    0.244E-02
DAV:   9    -0.340765680275E+03    0.73791E-04   -0.15016E-05  2208   0.241E-02    0.192E-02
DAV:  10    -0.340765698273E+03   -0.17998E-04   -0.33891E-06  1800   0.220E-02    0.290E-03
DAV:  11    -0.340765702187E+03   -0.39144E-05   -0.12583E-06  1800   0.130E-02
   1 F= -.34076570E+03 E0= -.34076570E+03  d E =-.102986E-40

Ag2Au, as DFT relaxed it:
Immm; a 2.934, b 4.014, c 8.692, α 90.0, β 90.0, γ 90.0
Ag 4i 0.000 0.000 0.667
Au 2a 0.000 0.000 0.000
Ag has 12 neighbours at 2.87–2.93 Å; Au has 12 neighbours at 2.88–2.93 Å.

The relaxation of Ag2Au on the coarser k-mesh, printed by the script:
step  energy/eV  volume/Å³  force/(eV/Å)  pressure/GPa  cycles
   1  -87.12786     52.696         0.031        -3.517      10
   2  -87.14859     50.937         0.004          0.52      12
   3  -87.14914     51.135        0.0006         0.017      11
   4   -87.1495     51.184        0.0001        -0.065      11

VASP's OSZICAR for Ag2Au, on the final 12×9×8 k-mesh:
       N       E                     dE             d eps       ncg     rms          rms(c)
DAV:   1    -0.871771818935E+02   -0.87177E+02   -0.11199E+00 45144   0.115E+01    0.331E+00
DAV:   2    -0.871457695666E+02    0.31412E-01   -0.11603E-01 55168   0.604E+00    0.278E+00
DAV:   3    -0.871452722872E+02    0.49728E-03   -0.14342E-02 49376   0.110E+00    0.133E+00
DAV:   4    -0.871447847715E+02    0.48752E-03   -0.17901E-03 49018   0.776E-01    0.482E-02
DAV:   5    -0.871447985195E+02   -0.13748E-04   -0.20538E-04 60798   0.308E-01    0.367E-02
DAV:   6    -0.871448101039E+02   -0.11584E-04   -0.19727E-05 54344   0.571E-02    0.185E-02
DAV:   7    -0.871448229417E+02   -0.12838E-04   -0.48422E-06 42580   0.221E-02    0.178E-03
DAV:   8    -0.871448235218E+02   -0.58005E-06   -0.20108E-07 20896   0.979E-03
   1 F= -.87144824E+02 E0= -.87142636E+02  d E =-.437428E-02

Ag4Au3, as DFT relaxed it:
Immm; a 2.873, b 4.167, c 19.976, α 90.0, β 90.0, γ 90.0
Ag 4j 0.000 0.500 0.714
Ag 4j 0.500 0.000 0.929
Au 4j 0.000 0.500 0.857
Au 2d 0.000 0.500 0.000
Ag has 12 neighbours at 2.84–2.91 Å; Au has 12 neighbours at 2.84–2.91 Å.

The relaxation of Ag4Au3 on the coarser k-mesh, printed by the script:
step   energy/eV  volume/Å³  force/(eV/Å)  pressure/GPa  cycles
   1    -223.802    123.274        0.0357        -3.849       8
   2  -223.85189    119.424        0.0208         0.242      14
   3  -223.85387     119.19        0.0159         0.377      11
   4  -223.85725    119.641        0.0027        -0.121      14
   5   -223.8574    119.525        0.0018         0.124      16
   6  -223.85743    119.592        0.0002        -0.004      15

VASP's OSZICAR for Ag4Au3, on the final 12×8×4 k-mesh:
       N       E                     dE             d eps       ncg     rms          rms(c)
DAV:   1    -0.223950238398E+03   -0.22395E+03   -0.33536E+00 38256   0.259E+01    0.793E+00
DAV:   2    -0.223834049360E+03    0.11619E+00   -0.44409E-01 43648   0.123E+01    0.439E+00
DAV:   3    -0.223834369879E+03   -0.32052E-03   -0.10943E-01 44088   0.376E+00    0.158E+00
DAV:   4    -0.223832515813E+03    0.18541E-02   -0.11301E-02 32712   0.216E+00    0.314E-01
DAV:   5    -0.223832632283E+03   -0.11647E-03   -0.21764E-03 42488   0.713E-01    0.106E-01
DAV:   6    -0.223832706834E+03   -0.74551E-04   -0.27034E-04 43232   0.197E-01    0.617E-02
DAV:   7    -0.223832730567E+03   -0.23733E-04   -0.18848E-05 30096   0.118E-01    0.172E-02
DAV:   8    -0.223832732568E+03   -0.20011E-05   -0.56285E-06 16912   0.522E-02
   1 F= -.22383273E+03 E0= -.22382632E+03  d E =-.128231E-01

Ag3Au2, as DFT relaxed it:
C2/m; a 9.154, b 4.059, c 6.475, α 90.0, β 134.8, γ 90.0
Ag 4i 0.700 0.500 0.100
Ag 2c 0.000 0.000 0.500
Au 4i 0.099 0.500 0.299
Ag has 12 neighbours at 2.88–2.90 Å; Au has 12 neighbours at 2.88–2.90 Å.

The relaxation of Ag3Au2 on the coarser k-mesh, printed by the script:
step   energy/eV  volume/Å³  force/(eV/Å)  pressure/GPa  cycles
   1  -155.49049     88.027        0.0427        -3.808       9
   2  -155.52303     84.919        0.0073         0.645      12
   3  -155.52411     85.106        0.0107         0.218      11
   4  -155.52631      85.38        0.0018        -0.134      11
   5   -155.5265     85.291        0.0007        -0.028      12

VASP's OSZICAR for Ag3Au2, on the final 10×7×7 k-mesh:
       N       E                     dE             d eps       ncg     rms          rms(c)
DAV:   1    -0.155549207507E+03   -0.15555E+03   -0.19327E+00 47879   0.143E+01    0.470E+00
DAV:   2    -0.155500398960E+03    0.48809E-01   -0.19114E-01 59177   0.569E+00    0.356E+00
DAV:   3    -0.155498365188E+03    0.20338E-02   -0.19729E-02 53200   0.130E+00    0.132E+00
DAV:   4    -0.155498014768E+03    0.35042E-03   -0.24454E-03 46529   0.851E-01    0.624E-02
DAV:   5    -0.155498066753E+03   -0.51985E-04   -0.24529E-04 52373   0.211E-01    0.385E-02
DAV:   6    -0.155498089485E+03   -0.22732E-04   -0.18294E-05 48065   0.590E-02    0.160E-02
DAV:   7    -0.155498095893E+03   -0.64082E-05   -0.47351E-06 27073   0.339E-02    0.446E-03
DAV:   8    -0.155498097449E+03   -0.15556E-05   -0.10028E-06 21210   0.127E-02    0.296E-03
DAV:   9    -0.155498097583E+03   -0.13406E-06   -0.51923E-07 19344   0.121E-02
   1 F= -.15549810E+03 E0= -.15549469E+03  d E =-.681567E-02

Ag7Au3, as DFT relaxed it:
C2/m; a 14.824, b 3.971, c 5.927, α 90.0, β 102.0, γ 90.0
Ag 4i 0.200 0.000 0.099
Ag 4i 0.400 0.000 0.201
Ag 4i 0.100 0.500 0.300
Ag 2c 0.000 0.000 0.500
Au 2a 0.000 0.000 0.000
Au 4i 0.300 0.500 0.399
Ag has 12 neighbours at 2.86–2.98 Å; Au has 12 neighbours at 2.86–2.98 Å.

The relaxation of Ag7Au3 on the coarser k-mesh, printed by the script:
step   energy/eV  volume/Å³  force/(eV/Å)  pressure/GPa  cycles
   1  -280.09142     175.57        0.0252        -3.214      10
   2  -280.16688    171.215        0.0145        -0.454      13
   3  -280.18286    169.675        0.0167         0.659      12
   4  -280.18629    170.262        0.0063         0.301      12
   5  -280.18818    170.911        0.0139        -0.238      12
   6  -280.18844    170.629        0.0055        -0.057      14

VASP's OSZICAR for Ag7Au3, on the final 9×6×5 k-mesh:
       N       E                     dE             d eps       ncg     rms          rms(c)
DAV:   1    -0.280345691843E+03   -0.28035E+03   -0.46719E+00 48994   0.223E+01    0.779E+00
DAV:   2    -0.280235564435E+03    0.11013E+00   -0.48336E-01 59554   0.814E+00    0.466E+00
DAV:   3    -0.280231684865E+03    0.38796E-02   -0.89677E-02 54712   0.235E+00    0.137E+00
DAV:   4    -0.280229994711E+03    0.16902E-02   -0.19743E-02 43788   0.213E+00    0.229E-01
DAV:   5    -0.280230000922E+03   -0.62103E-05   -0.27194E-03 47716   0.916E-01    0.992E-02
DAV:   6    -0.280230056617E+03   -0.55695E-04   -0.34383E-04 59052   0.216E-01    0.695E-02
DAV:   7    -0.280230075924E+03   -0.19307E-04   -0.36330E-05 43464   0.817E-02    0.924E-03
DAV:   8    -0.280230082495E+03   -0.65706E-05   -0.77514E-06 21800   0.337E-02    0.459E-03
DAV:   9    -0.280230085080E+03   -0.25851E-05   -0.22091E-06 18962   0.173E-02
   1 F= -.28023009E+03 E0= -.28022334E+03  d E =-.134828E-01

Ag5Au3, as DFT relaxed it:
I-4m2; a 4.130, b 4.130, c 16.028, α 90.0, β 90.0, γ 90.0
Ag 4e 0.500 0.500 0.125
Ag 4f 0.000 0.500 0.500
Ag 2c 0.000 0.500 0.250
Au 4e 0.000 0.000 0.124
Au 2d 0.500 0.000 0.250
Ag has 12 neighbours at 2.87–2.92 Å; Au has 12 neighbours at 2.87–2.92 Å.

The relaxation of Ag5Au3 on the coarser k-mesh, printed by the script:
step   energy/eV  volume/Å³  force/(eV/Å)  pressure/GPa  cycles
   1  -242.59465    140.675        0.0455        -3.473       9
   2  -242.64047    136.218        0.0032         0.413      15
   3  -242.64109    136.679        0.0013        -0.107      13

VASP's OSZICAR for Ag5Au3, on the final 8×8×4 k-mesh:
       N       E                     dE             d eps       ncg     rms          rms(c)
DAV:   1    -0.242754344639E+03   -0.24275E+03   -0.38641E+00 13958   0.240E+01    0.784E+00
DAV:   2    -0.242652118080E+03    0.10223E+00   -0.40210E-01 16998   0.944E+00    0.459E+00
DAV:   3    -0.242651096624E+03    0.10215E-02   -0.10634E-01 15830   0.302E+00    0.141E+00
DAV:   4    -0.242648725167E+03    0.23715E-02   -0.24191E-02 12550   0.271E+00    0.234E-01
DAV:   5    -0.242648699372E+03    0.25795E-04   -0.29042E-03 13773   0.114E+00    0.104E-01
DAV:   6    -0.242648750073E+03   -0.50700E-04   -0.34382E-04 16863   0.225E-01    0.774E-02
DAV:   7    -0.242648764558E+03   -0.14485E-04   -0.41207E-05 13603   0.115E-01    0.684E-03
DAV:   8    -0.242648768985E+03   -0.44265E-05   -0.50519E-06  5848   0.381E-02    0.623E-03
DAV:   9    -0.242648771295E+03   -0.23101E-05   -0.27099E-06  5518   0.269E-02
   1 F= -.24264877E+03 E0= -.24264424E+03  d E =-.905310E-02

Ag8Au3, as DFT relaxed it:
C2/m; a 9.214, b 4.040, c 10.387, α 90.0, β 104.5, γ 90.0
Ag 4i 0.728 0.000 0.091
Ag 4i 0.545 0.000 0.818
Ag 4i 0.818 0.000 0.727
Ag 4i 0.636 0.000 0.454
Au 2a 0.000 0.000 0.000
Au 4i 0.909 0.000 0.363
Ag has 12 neighbours at 2.86–2.91 Å; Au has 12 neighbours at 2.86–2.92 Å.

The relaxation of Ag8Au3 on the coarser k-mesh, printed by the script:
step   energy/eV  volume/Å³  force/(eV/Å)  pressure/GPa  cycles
   1  -299.03172    193.131        0.0358        -3.699      10
   2  -299.10842    189.425        0.0156        -1.533      12
   3  -299.11846    186.572        0.0054         0.243      15
   4  -299.11901     186.72        0.0064         0.247      12
   5  -299.12022    187.137        0.0026        -0.069      14

VASP's OSZICAR for Ag8Au3, on the final 9×8×4 k-mesh:
       N       E                     dE             d eps       ncg     rms          rms(c)
DAV:   1    -0.299176276160E+03   -0.29918E+03   -0.52061E+00 57913   0.222E+01    0.826E+00
DAV:   2    -0.299053547066E+03    0.12273E+00   -0.56106E-01 69116   0.816E+00    0.493E+00
DAV:   3    -0.299049406801E+03    0.41403E-02   -0.98749E-02 65799   0.246E+00    0.137E+00
DAV:   4    -0.299047794322E+03    0.16125E-02   -0.16630E-02 50060   0.179E+00    0.231E-01
DAV:   5    -0.299047966755E+03   -0.17243E-03   -0.19801E-03 52761   0.714E-01    0.120E-01
DAV:   6    -0.299048043291E+03   -0.76535E-04   -0.35320E-04 65631   0.203E-01    0.680E-02
DAV:   7    -0.299048059957E+03   -0.16667E-04   -0.33694E-05 42289   0.729E-02    0.112E-02
DAV:   8    -0.299048067867E+03   -0.79095E-05   -0.16293E-05 32236   0.324E-02    0.459E-03
DAV:   9    -0.299048070361E+03   -0.24944E-05   -0.17401E-06 21892   0.162E-02
   1 F= -.29904807E+03 E0= -.29904087E+03  d E =-.144073E-01

Ag3Au, as DFT relaxed it:
I4/mmm; a 4.067, b 4.067, c 8.254, α 90.0, β 90.0, γ 90.0
Ag 4d 0.000 0.500 0.750
Ag 2b 0.500 0.500 0.000
Au 2a 0.000 0.000 0.000
Ag has 12 neighbours at 2.88–2.90 Å; Au has 12 neighbours at 2.88–2.90 Å.

The relaxation of Ag3Au on the coarser k-mesh, printed by the script:
step   energy/eV  volume/Å³  force/(eV/Å)  pressure/GPa  cycles
   1   -105.9473      70.27             0        -3.285       9
   2  -105.97078     67.986             0         0.476      12
   3  -105.97117     68.267             0        -0.044      13

VASP's OSZICAR for Ag3Au, on the final 9×9×8 k-mesh:
       N       E                     dE             d eps       ncg     rms          rms(c)
DAV:   1    -0.105997811935E+03   -0.10600E+03   -0.14224E+00 27368   0.123E+01    0.300E+00
DAV:   2    -0.105958817127E+03    0.38995E-01   -0.15890E-01 34877   0.597E+00    0.251E+00
DAV:   3    -0.105958089027E+03    0.72810E-03   -0.15742E-02 32046   0.120E+00    0.131E+00
DAV:   4    -0.105957223279E+03    0.86575E-03   -0.22649E-03 28000   0.950E-01    0.459E-02
DAV:   5    -0.105957220124E+03    0.31544E-05   -0.34732E-04 33870   0.413E-01    0.416E-02
DAV:   6    -0.105957241830E+03   -0.21706E-04   -0.70829E-05 36056   0.112E-01    0.267E-02
DAV:   7    -0.105957255299E+03   -0.13469E-04   -0.81267E-06 25989   0.570E-02    0.327E-03
DAV:   8    -0.105957257705E+03   -0.24060E-05   -0.62104E-07 12572   0.209E-02    0.160E-03
DAV:   9    -0.105957257466E+03    0.23918E-06   -0.54909E-07 11796   0.104E-02
   1 F= -.10595726E+03 E0= -.10595467E+03  d E =-.517693E-02

Na8Cu5O10, as DFT relaxed it:
Cm; a 8.128, b 13.852, c 5.627, α 90.0, β 111.7, γ 90.0
Na 4b 0.906 0.634 0.402
Na 4b 0.345 0.611 0.363
Na 2a 0.517 0.000 0.085
Na 4b 0.580 0.719 0.146
Na 2a 0.088 0.000 0.149
Cu 4b 0.719 0.699 0.751
Cu 4b 0.228 0.599 0.780
Cu 2a 0.194 0.000 0.721
O 4b 0.180 0.700 0.528
O 2a 0.648 0.000 0.524
O 4b 0.755 0.599 0.980
O 4b 0.281 0.709 0.006
O 2a 0.783 0.000 0.032
O 4b 0.653 0.607 0.491
Na has 4 or 5 O at 2.26–2.61 Å; Cu has 4 O at 1.83–1.93 Å.

The relaxation of Na8Cu5O10 on the coarser k-mesh, printed by the script:
step   energy/eV  volume/Å³  force/(eV/Å)  pressure/GPa  cycles
   1   -165.4777    300.359        0.1677         -1.11       5
   2  -165.50326    294.375        0.1786         0.096      17
   3  -165.52469    293.599        0.0592         0.411      18
   4  -165.52741    294.602        0.0525         0.021      19
   5  -165.52859    294.416        0.0114         0.105      17

VASP's OSZICAR for Na8Cu5O10, on the final 7×5×5 k-mesh:
       N       E                     dE             d eps       ncg     rms          rms(c)
DAV:   1     0.280681059193E+04    0.28068E+04   -0.87882E+04 25064   0.210E+03
DAV:   2     0.395197860068E+03   -0.24116E+04   -0.22961E+04 25392   0.759E+02
DAV:   3    -0.159702518183E+03   -0.55490E+03   -0.50552E+03 34392   0.333E+02
DAV:   4    -0.237863432805E+03   -0.78161E+02   -0.74687E+02 38408   0.130E+02
DAV:   5    -0.241275651547E+03   -0.34122E+01   -0.33564E+01 35960   0.347E+01
DAV:   6    -0.241404322733E+03   -0.12867E+00   -0.12809E+00 39168   0.632E+00    0.459E+01
DAV:   7    -0.168681869597E+03    0.72722E+02   -0.11744E+02 37656   0.832E+01    0.584E+01
DAV:   8    -0.167297049831E+03    0.13848E+01   -0.35930E+01 33760   0.426E+01    0.376E+01
DAV:   9    -0.166110891727E+03    0.11862E+01   -0.11013E+01 32640   0.342E+01    0.314E+01
DAV:  10    -0.165114477514E+03    0.99641E+00   -0.14481E+01 34568   0.279E+01    0.129E+01
DAV:  11    -0.165346296353E+03   -0.23182E+00   -0.35743E+00 37288   0.149E+01    0.913E+00
DAV:  12    -0.165430792804E+03   -0.84496E-01   -0.58274E-01 33864   0.411E+00    0.883E+00
DAV:  13    -0.165452661388E+03   -0.21869E-01   -0.75166E-02 31344   0.265E+00    0.835E+00
DAV:  14    -0.165479948507E+03   -0.27287E-01   -0.71865E-01 33788   0.802E+00    0.638E+00
DAV:  15    -0.165483676938E+03   -0.37284E-02   -0.20588E-01 33720   0.313E+00    0.500E+00
DAV:  16    -0.165527642809E+03   -0.43966E-01   -0.40602E-02 32448   0.214E+00    0.280E+00
DAV:  17    -0.165527042784E+03    0.60003E-03   -0.23041E-02 34816   0.162E+00    0.165E+00
DAV:  18    -0.165533744434E+03   -0.67016E-02   -0.19715E-02 35704   0.120E+00    0.995E-01
DAV:  19    -0.165533800555E+03   -0.56122E-04   -0.39454E-03 30600   0.655E-01    0.732E-01
DAV:  20    -0.165533704315E+03    0.96240E-04   -0.11996E-03 37056   0.228E-01    0.676E-01
DAV:  21    -0.165534110917E+03   -0.40660E-03   -0.38016E-04 35064   0.190E-01    0.533E-01
DAV:  22    -0.165534443454E+03   -0.33254E-03   -0.62648E-04 30392   0.252E-01    0.296E-01
DAV:  23    -0.165534626168E+03   -0.18271E-03   -0.49256E-04 38680   0.151E-01    0.132E-01
DAV:  24    -0.165534668765E+03   -0.42598E-04   -0.56041E-05 25336   0.605E-02    0.108E-01
DAV:  25    -0.165534672534E+03   -0.37688E-05   -0.28733E-05 23992   0.406E-02
   1 F= -.16553467E+03 E0= -.16552796E+03  d E =-.134156E-01  mag=     3.0024

Further known sources of error: the mesh of k-points or wave vectors; the choice of spin order or orbital filling.
